# A pull to the peak of the stress for F1-1: La2GaCu10Si5Sb6

Its self-consistent runs, the preliminary ones and those for corrections included. Energies and band edges depend on the cutoff and k-points, and different programs and functionals share no zero
| Program | Functional | Cutoff (eV) | Cell | Å³/atom | k-points | Energy (eV) | Pressure (GPa) | Largest force (eV/Å) |
| --- | --- | --- | --- | --- | --- | --- | --- | --- |
| Our DFT code | r2scan+rvv10 | 500 | La2Cu10Ga1Si5Sb6 | 18.125 | 33 | −124796.85228 | −0.003 | 0.0042 |
| Our DFT code | r2scan+rvv10 | 500 | La2Cu10Ga1Si5Sb6 | 18.125 | 67 | −124796.86038 | −0.000 | 0.0315 |
| Our DFT code | r2scan+rvv10 | 500 | La2Cu10Ga1Si5Sb6 | 18.204 | 60 | −124796.84207 | −0.371 | 0.0010 |
| Our DFT code | r2scan+rvv10 | 500 | La2Cu10Ga1Si5Sb6 | 18.442 | 60 | −124796.81667 | −1.511 | 0.0024 |
| Our DFT code | r2scan+rvv10 | 500 | La2Cu10Ga1Si5Sb6 | 18.304 | 60 | −124796.82489 | −0.905 | 0.0004 |
| Our DFT code | r2scan+rvv10 | 500 | La2Cu10Ga1Si5Sb6 | 18.203 | 60 | −124796.83146 | −0.353 | 0.0017 |
| Our DFT code | r2scan+rvv10 | 500 | La2Cu10Ga1Si5Sb6 | 18.196 | 60 | −124796.84240 | −0.325 | 0.0009 |
| Our DFT code | r2scan+rvv10 | 500 | La2Cu10Ga1Si5Sb6 | 18.196 | 60 | −124796.84238 | −0.329 | 0.0015 |
| Our DFT code | r2scan+rvv10 | 500 | La2Cu10Ga1Si5Sb6 | 18.400 | 60 | −124796.64136 | −1.093 | 0.0012 |
| Our DFT code | r2scan+rvv10 | 500 | La2Cu10Ga1Si5Sb6 | 18.419 | 60 | −124796.64843 | −1.231 | 0.0012 |
| Our DFT code | r2scan+rvv10 | 500 | La2Cu10Ga1Si5Sb6 | 18.412 | 60 | −124796.64847 | −1.194 | 0.0004 |
| Our DFT code | r2scan+rvv10 | 500 | La2Cu10Ga1Si5Sb6 | 18.675 | 60 | −124796.19480 | −1.796 | 0.0064 |
| Our DFT code | r2scan+rvv10 | 500 | La2Cu10Ga1Si5Sb6 | 18.628 | 60 | −124796.19675 | −1.562 | 0.0056 |
| Our DFT code | r2scan+rvv10 | 500 | La2Cu10Ga1Si5Sb6 | 18.812 | 60 | −124795.73921 | −0.236 | 0.0087 |
| Our DFT code | r2scan+rvv10 | 500 | La2Cu10Ga1Si5Sb6 | 19.022 | 60 | −124795.78026 | −0.614 | 0.0040 |
| Our DFT code | r2scan+rvv10 | 500 | La2Cu10Ga1Si5Sb6 | 19.189 | 60 | −124795.78847 | −0.946 | 0.0093 |
| Our DFT code | r2scan+rvv10 | 500 | La2Cu10Ga1Si5Sb6 | 19.195 | 60 | −124795.78960 | −0.930 | 0.0044 |
| Our DFT code | r2scan+rvv10 | 500 | La2Cu10Ga1Si5Sb6 | 19.191 | 60 | −124795.79071 | −0.835 | 0.0066 |
| Our DFT code | r2scan+rvv10 | 500 | La2Cu10Ga1Si5Sb6 | 19.192 | 60 | −124795.79065 | −0.853 | 0.0105 |
| Our DFT code | r2scan+rvv10 | 500 | La2Cu10Ga1Si5Sb6 | 18.524 | 60 | −124796.43566 | −1.476 | 0.0073 |
| Our DFT code | r2scan+rvv10 | 500 | La2Cu10Ga1Si5Sb6 | 18.724 | 60 | −124795.95505 | −1.368 | 0.0070 |
| Our DFT code | r2scan+rvv10 | 500 | La2Cu10Ga1Si5Sb6 | 18.755 | 60 | −124795.95908 | −1.425 | 0.0057 |
| Our DFT code | r2scan+rvv10 | 500 | La2Cu10Ga1Si5Sb6 | 18.773 | 60 | −124795.96033 | −1.438 | 0.0041 |
| Our DFT code | r2scan+rvv10 | 500 | La2Cu10Ga1Si5Sb6 | 18.577 | 60 | −124796.31822 | −1.552 | 0.0018 |
| Our DFT code | r2scan+rvv10 | 500 | La2Cu10Ga1Si5Sb6 | 18.701 | 60 | −124796.07571 | −1.584 | 0.0063 |
| Our DFT code | r2scan+rvv10 | 500 | La2Cu10Ga1Si5Sb6 | 18.694 | 60 | −124796.07588 | −1.548 | 0.0069 |
